# A shear to the peak of the stress for S40: Na2Li2TiSiF12

Its self-consistent runs, the preliminary ones and those for corrections included. Energies and band edges depend on the cutoff and k-points, and different programs and functionals share no zero. A gap that is reported also takes in k-points off these meshes
| Program | Functional | Cutoff (eV) | Cell | Å³/atom | k-points | Energy (eV) | Band edges on its mesh (eV) | Pressure (GPa) | Largest force (eV/Å) |
| --- | --- | --- | --- | --- | --- | --- | --- | --- | --- |
| Our DFT code | r2scan+rvv10 | 500 | Na4Li4Ti2Si2F24 | 10.824 | 15 | −32537.02698 | 0.7313 6.0029 | 0.009 | 0.0073 |
| Our DFT code | r2scan+rvv10 | 500 | Na4Li4Ti2Si2F24 | 10.824 | 38 | −32537.02695 | 0.7311 6.0054 | 0.009 | 0.0073 |
| Our DFT code | r2scan+rvv10 | 500 | Na4Li4Ti2Si2F24 | 10.824 | 22 | −32537.02059 | 0.7283 6.0058 | 0.015 | 0.0019 |
| Our DFT code | r2scan+rvv10 | 500 | Na4Li4Ti2Si2F24 | 10.932 | 22 | −32537.01079 | 0.6464 5.9145 | −0.467 | 0.0017 |
| Our DFT code | r2scan+rvv10 | 500 | Na4Li4Ti2Si2F24 | 10.932 | 22 | −32537.00913 | 0.6389 5.9071 | −0.481 | 0.0005 |
| Our DFT code | r2scan+rvv10 | 500 | Na4Li4Ti2Si2F24 | 10.932 | 22 | −32537.01086 | 0.6413 5.9011 | −0.462 | 0.0007 |
| Our DFT code | r2scan+rvv10 | 500 | Na4Li4Ti2Si2F24 | 10.824 | 22 | −32537.01693 | 0.7290 6.0001 | 0.027 | 0.0003 |
| Our DFT code | r2scan+rvv10 | 500 | Na4Li4Ti2Si2F24 | 10.824 | 22 | −32537.01707 | 0.7295 6.0073 | 0.017 | 0.0018 |
| Our DFT code | r2scan+rvv10 | 500 | Na4Li4Ti2Si2F24 | 10.827 | 22 | −32537.02060 | 0.7255 6.0025 | −0.001 | 0.0007 |
| Our DFT code | r2scan+rvv10 | 500 | Na4Li4Ti2Si2F24 | 10.837 | 22 | −32536.92509 | 0.7248 5.9769 | 0.099 | 0.0011 |
| Our DFT code | r2scan+rvv10 | 500 | Na4Li4Ti2Si2F24 | 10.859 | 22 | −32536.92545 | 0.7074 5.9562 | −0.000 | 0.0015 |
| Our DFT code | r2scan+rvv10 | 500 | Na4Li4Ti2Si2F24 | 10.902 | 22 | −32536.63676 | 0.7005 5.8998 | 0.272 | 0.0010 |
| Our DFT code | r2scan+rvv10 | 500 | Na4Li4Ti2Si2F24 | 10.962 | 22 | −32536.63993 | 0.6486 5.8447 | 0.011 | 0.0013 |
| Our DFT code | r2scan+rvv10 | 500 | Na4Li4Ti2Si2F24 | 11.065 | 22 | −32536.22337 | 0.5494 5.7773 | 0.381 | 0.0010 |
| Our DFT code | r2scan+rvv10 | 500 | Na4Li4Ti2Si2F24 | 11.155 | 22 | −32536.23337 | 0.4678 5.7060 | 0.060 | 0.0006 |
| Our DFT code | r2scan+rvv10 | 500 | Na4Li4Ti2Si2F24 | 11.181 | 22 | −32536.23493 | 0.4453 5.6856 | −0.008 | 0.0006 |
| Our DFT code | r2scan+rvv10 | 500 | Na4Li4Ti2Si2F24 | 11.401 | 22 | −32536.09049 | 0.4137 5.3901 | −0.196 | 0.0034 |
| Our DFT code | r2scan+rvv10 | 500 | Na4Li4Ti2Si2F24 | 11.299 | 22 | −32536.09784 | 0.4830 5.5112 | 0.208 | 0.0042 |
| Our DFT code | r2scan+rvv10 | 500 | Na4Li4Ti2Si2F24 | 11.346 | 22 | −32536.10028 | 0.4486 5.4622 | −0.007 | 0.0099 |
| Our DFT code | r2scan+rvv10 | 500 | Na4Li4Ti2Si2F24 | 11.345 | 22 | −32536.10035 | 0.4492 5.4647 | −0.002 | 0.0080 |
| Our DFT code | r2scan+rvv10 | 500 | Na4Li4Ti2Si2F24 | 11.344 | 22 | −32536.10034 | 0.4493 5.4644 | 0.001 | 0.0053 |
| Our DFT code | r2scan+rvv10 | 500 | Na4Li4Ti2Si2F24 | 11.344 | 22 | −32536.10035 | 0.4493 5.4645 | 0.000 | 0.0046 |
| Our DFT code | r2scan+rvv10 | 500 | Na4Li4Ti2Si2F24 | 11.071 | 22 | −32536.44563 | 0.5607 5.7497 | −0.078 | 0.0012 |
| Our DFT code | r2scan+rvv10 | 500 | Na4Li4Ti2Si2F24 | 11.052 | 22 | −32536.44521 | 0.5773 5.7660 | −0.007 | 0.0009 |
| Our DFT code | r2scan+rvv10 | 500 | Na4Li4Ti2Si2F24 | 11.291 | 22 | −32536.03269 | 0.3942 5.6373 | 0.118 | 0.0026 |
| Our DFT code | r2scan+rvv10 | 500 | Na4Li4Ti2Si2F24 | 11.349 | 22 | −32536.03932 | 0.3511 5.5828 | −0.044 | 0.0037 |
| Our DFT code | r2scan+rvv10 | 500 | Na4Li4Ti2Si2F24 | 11.337 | 22 | −32536.03956 | 0.3611 5.5892 | 0.001 | 0.0129 |
| Our DFT code | r2scan+rvv10 | 500 | Na4Li4Ti2Si2F24 | 11.259 | 22 | −32536.13423 | 0.3940 5.6406 | 0.015 | 0.0031 |
| Our DFT code | r2scan+rvv10 | 500 | Na4Li4Ti2Si2F24 | 11.267 | 22 | −32536.13418 | 0.3874 5.6353 | −0.010 | 0.0093 |
